# A search for the first reaction for F1-1: Ba12Zr2Ti2Si3Ge3Pb2O36

Its self-consistent runs, the preliminary ones and those for corrections included. Energies and band edges depend on the cutoff and k-points, and different programs and functionals share no zero
| Program | Functional | Cutoff (eV) | Cell | Å³/atom | k-points | Energy (eV) | Pressure (GPa) | Largest force (eV/Å) |
| --- | --- | --- | --- | --- | --- | --- | --- | --- |
| VASP | r2scan+rvv10 (spin) | 500 | Ba4Ge8O20 | 12.333 | 7 | −405.92536 |  | 0.2115 |
| VASP | r2scan+rvv10 | 600 | Ba4Ge8O20 | 12.179 | 6 | −406.00955 | −0.090 | 0.0362 |
| VASP | r2scan+rvv10 | 600 | Ba4Ge8O20 | 12.179 | 20 | −406.02058 | −0.094 | 0.0367 |
| VASP | r2scan+rvv10 (spin) | 500 | Ba8Si4O16 | 16.029 | 6 | −438.99417 |  | 0.0820 |
| VASP | r2scan+rvv10 | 600 | Ba8Si4O16 | 15.754 | 5 | −439.03793 | −0.018 | 0.0126 |
| VASP | r2scan+rvv10 | 600 | Ba8Si4O16 | 15.754 | 16 | −439.04045 | 0.002 | 0.0135 |
| VASP | r2scan+rvv10 (spin) | 500 | Ba1Ti1O3 | 13.040 | 16 | −77.00725 |  | 0.0569 |
| VASP | r2scan+rvv10 | 600 | Ba1Ti1O3 | 12.866 | 12 | −77.02328 | 0.108 | 0.0233 |
| VASP | r2scan+rvv10 | 600 | Ba1Ti1O3 | 12.866 | 58 | −77.02735 | 0.085 | 0.0378 |
| VASP | r2scan+rvv10 (spin) | 500 | Ba2Zr1Pb1O6 | 15.325 | 4 | −197.50011 |  | 0.0809 |
| VASP | r2scan+rvv10 | 600 | Ba2Zr1Pb1O6 | 15.136 | 4 | −197.52845 | 0.072 | 0.0059 |
| VASP | r2scan+rvv10 | 600 | Ba2Zr1Pb1O6 | 15.136 | 10 | −197.53703 | 0.057 | 0.0057 |
| VASP | r2scan+rvv10 (spin) | 500 | Ba4Ti2Si4O16 | 14.713 | 7 | −353.01723 |  | 0.1326 |
| VASP | r2scan+rvv10 | 600 | Ba4Ti2Si4O16 | 14.485 | 5 | −353.08670 | 0.007 | 0.0347 |
| VASP | r2scan+rvv10 | 600 | Ba4Ti2Si4O16 | 14.485 | 12 | −353.08763 | −0.016 | 0.0356 |
| VASP | r2scan+rvv10 (spin) | 500 | Ba4Ge4O12 | 17.052 | 8 | −282.76297 |  | 0.2383 |
| VASP | r2scan+rvv10 | 600 | Ba4Ge4O12 | 16.795 | 6 | −282.80753 | −0.051 | 0.0197 |
| VASP | r2scan+rvv10 | 600 | Ba4Ge4O12 | 16.795 | 22 | −282.80870 | −0.107 | 0.0203 |
| VASP | r2scan+rvv10 (spin) | 500 | Ba2Pb2O6 | 15.855 | 8 | −220.21707 |  | 0.0173 |
| VASP | r2scan+rvv10 | 600 | Ba2Pb2O6 | 15.652 | 8 | −220.22724 | 0.029 | 0.0036 |
| VASP | r2scan+rvv10 | 600 | Ba2Pb2O6 | 15.652 | 27 | −220.23679 | 0.024 | 0.0059 |
| VASP | r2scan+rvv10 (spin) | 500 | Ba6Si6O18 | 17.164 | 6 | −418.35463 |  | 0.1394 |
| VASP | r2scan+rvv10 | 600 | Ba6Si6O18 | 16.892 | 4 | −418.39605 | −0.021 | 0.0044 |
| VASP | r2scan+rvv10 | 600 | Ba6Si6O18 | 16.892 | 17 | −418.39730 | −0.021 | 0.0044 |
| VASP | r2scan+rvv10 (spin) | 500 | Ba3Zr2Pb1O9 | 15.170 | 6 | −284.82889 |  | 0.2131 |
| VASP | r2scan+rvv10 | 600 | Ba3Zr2Pb1O9 | 15.007 | 6 | −284.88534 | 0.060 | 0.0119 |
| VASP | r2scan+rvv10 | 600 | Ba3Zr2Pb1O9 | 15.007 | 17 | −284.89422 | 0.045 | 0.0168 |
| VASP | r2scan+rvv10 (spin) | 500 | Mg4O8 | 9.434 | 8 | −85.56784 |  | 0.1088 |
| VASP | r2scan+rvv10 | 600 | Mg4O8 | 9.289 | 6 | −85.58660 | 0.085 | 0.0065 |
| VASP | r2scan+rvv10 | 600 | Mg4O8 | 9.289 | 22 | −85.58614 | 0.089 | 0.0067 |
| VASP | r2scan+rvv10 (spin) | 500 | Mg1O1 | 9.263 | 16 | −15.89598 |  | 0.0000 |
| VASP | r2scan+rvv10 | 600 | Mg1O1 | 9.173 | 16 | −15.89379 | 0.041 | 0.0000 |
| VASP | r2scan+rvv10 | 600 | Mg1O1 | 9.173 | 47 | −15.89402 | 0.042 | 0.0000 |
| VASP | r2scan+rvv10 (spin) | 500 | Mg12O12 | 9.341 | 7 | −189.66485 |  | 0.0317 |
| VASP | r2scan+rvv10 | 600 | Mg12O12 | 9.227 | 6 | −189.64492 | 0.024 | 0.0032 |
| VASP | r2scan+rvv10 | 600 | Mg12O12 | 9.227 | 14 | −189.64770 | 0.016 | 0.0028 |
| VASP | r2scan+rvv10 (spin) | 500 | Mg8O8 | 9.372 | 8 | −126.07959 |  | 0.0653 |
| VASP | r2scan+rvv10 | 600 | Mg8O8 | 9.251 | 8 | −126.07333 | 0.035 | 0.0068 |
| VASP | r2scan+rvv10 | 600 | Mg8O8 | 9.251 | 21 | −126.07384 | 0.040 | 0.0067 |
| VASP | r2scan+rvv10 (spin) | 500 | Ba4Mg2Ge4O14 | 16.286 | 7 | −315.23009 |  | 0.2160 |
| VASP | r2scan+rvv10 | 600 | Ba4Mg2Ge4O14 | 16.138 | 5 | −315.24450 | −0.016 | 0.0056 |
| VASP | r2scan+rvv10 | 600 | Ba4Mg2Ge4O14 | 16.138 | 12 | −315.24875 | −0.041 | 0.0044 |
| VASP | r2scan+rvv10 (spin) | 500 | Ba4Mg2Si4O14 | 14.916 | 8 | −311.35701 |  | 0.0687 |
| VASP | r2scan+rvv10 | 600 | Ba4Mg2Si4O14 | 14.729 | 6 | −311.38967 | −0.025 | 0.0093 |
| VASP | r2scan+rvv10 | 600 | Ba4Mg2Si4O14 | 14.729 | 22 | −311.39033 | −0.020 | 0.0095 |
| VASP | r2scan+rvv10 (spin) | 500 | Ba3Ge12O27 | 13.409 | 6 | −488.62802 |  | 0.2541 |
| VASP | r2scan+rvv10 | 600 | Ba3Ge12O27 | 13.203 | 6 | −488.77011 | 0.103 | 0.0194 |
| VASP | r2scan+rvv10 | 600 | Ba3Ge12O27 | 13.203 | 11 | −488.77298 | −0.077 | 0.0207 |
| VASP | r2scan+rvv10 (spin) | 500 | Ba2Pb2O6 | 15.847 | 10 | −220.20980 |  | 0.0845 |
| VASP | r2scan+rvv10 | 600 | Ba2Pb2O6 | 15.645 | 10 | −220.22700 | 0.069 | 0.0087 |
| VASP | r2scan+rvv10 | 600 | Ba2Pb2O6 | 15.645 | 39 | −220.23653 | 0.077 | 0.0136 |
| VASP | r2scan+rvv10 (spin) | 500 | Mg4Ge2O8 | 10.018 | 8 | −125.96541 |  | 0.1856 |
| VASP | r2scan+rvv10 | 600 | Mg4Ge2O8 | 9.942 | 4 | −125.95770 | −0.031 | 0.0042 |
| VASP | r2scan+rvv10 | 600 | Mg4Ge2O8 | 9.942 | 10 | −125.96265 | −0.021 | 0.0023 |
| VASP | r2scan+rvv10 (spin) | 500 | Ba9Mg3Ge6O24 | 15.064 | 3 | −592.18928 |  | 0.2184 |
| VASP | r2scan+rvv10 | 600 | Ba9Mg3Ge6O24 | 14.797 | 3 | −592.27776 | −0.047 | 0.0306 |
| VASP | r2scan+rvv10 | 600 | Ba9Mg3Ge6O24 | 14.797 | 11 | −592.27939 | −0.038 | 0.0309 |
| VASP | r2scan+rvv10 (spin) | 500 | Ba9Mg3Si6O24 | 14.252 | 3 | −586.75543 |  | 0.1390 |
| VASP | r2scan+rvv10 | 600 | Ba9Mg3Si6O24 | 14.032 | 3 | −586.81114 | −0.019 | 0.0081 |
| VASP | r2scan+rvv10 | 600 | Ba9Mg3Si6O24 | 14.032 | 11 | −586.81057 | −0.015 | 0.0069 |
| VASP | r2scan+rvv10 (spin) | 500 | Ba2Zr1Ti1O6 | 13.719 | 8 | −164.36157 |  | 0.0161 |
| VASP | r2scan+rvv10 | 600 | Ba2Zr1Ti1O6 | 13.629 | 4 | −164.37393 | 0.035 | 0.0001 |
| VASP | r2scan+rvv10 | 600 | Ba2Zr1Ti1O6 | 13.629 | 10 | −164.38678 | 0.005 | 0.0005 |
| VASP | r2scan+rvv10 (spin) | 500 | Ba2Pb2O6 | 15.795 | 6 | −220.20605 |  | 0.0084 |
| VASP | r2scan+rvv10 | 600 | Ba2Pb2O6 | 15.629 | 6 | −220.21441 | 0.002 | 0.0016 |
| VASP | r2scan+rvv10 | 600 | Ba2Pb2O6 | 15.629 | 18 | −220.22727 | −0.014 | 0.0047 |
| VASP | r2scan+rvv10 (spin) | 500 | Ba2Zr2O6 | 14.837 | 6 | −174.64725 |  | 0.0033 |
| VASP | r2scan+rvv10 | 600 | Ba2Zr2O6 | 14.758 | 6 | −174.67862 | 0.031 | 0.0013 |
| VASP | r2scan+rvv10 | 600 | Ba2Zr2O6 | 14.758 | 18 | −174.68770 | −0.022 | 0.0007 |
| VASP | r2scan+rvv10 (spin) | 500 | Ba4Mg2Si4O14 | 15.248 | 7 | −311.31237 |  | 0.1197 |
| VASP | r2scan+rvv10 | 600 | Ba4Mg2Si4O14 | 15.080 | 5 | −311.33150 | −0.031 | 0.0076 |
| VASP | r2scan+rvv10 | 600 | Ba4Mg2Si4O14 | 15.080 | 12 | −311.33482 | −0.011 | 0.0086 |
